# Powder patterns and thermal motion: RbMgAuBr4, polymorph S10

DFT here is VASP in r²SCAN+rVV10.

The nominal charges in RbMgAuBr4 are Rb +1, Mg +2, Au +1 and Br -1.

Conventional cell of polymorph S10 at 300 K, from DFT's static cell and the learned potential's expansion by zero-point and thermal motion together
| Space group | a (Å) | b | c | α (°) | β | γ |
| --- | --- | --- | --- | --- | --- | --- |
| P-1 | 6.746 | 7.367 | 9.600 | 73.2 | 76.6 | 86.2 |

Its highest X-ray peaks from 2θ = 3.1° to 70°, simulated for a wavelength of 1.5406 Å and lines 0.12° wide, each given by the reflection that adds the most at its top, and how far the learned potential's own cell would shift that
| h k l | d (Å) | 2θ (°) | Peak's height (highest = 100) | Shift in 2θ (°) |
| --- | --- | --- | --- | --- |
| 0 0 1 | 8.958 | 9.87 | 62 | 0.05 |
| 1 0 0 | 6.561 | 13.48 | 45 | 0.04 |
| 1 0 1 | 5.966 | 14.84 | 71 | 0.11 |
| 2 0 0 | 3.281 | 27.16 | 47 | 0.08 |
| 1 2 0 | 3.104 | 28.74 | 98 | −0.05 |
| 1 0 3 | 2.980 | 29.96 | 100 | 0.23 |

Mean square displacements in S10 at 300 K, in the learned potential (Å²)
| Mg | Br | Rb | Au |
| --- | --- | --- | --- |
| 0.0234 | 0.0313 | 0.0357 | 0.0403 |

Limits and warnings
Texture, absorption, anomalous scattering and diffuse scattering are left out.
In S10 45% of the rms force at 600 K isn't harmonic, so its values at that temperature and above are rough.
For Rb in S10 45% of the rms force isn't harmonic at 300 K, so that element's motion is rough from there.
No separate long-range electric term is added to the phonons, so the splitting of longitudinal from transverse optical modes is missing at Γ and rough near it.
